# A shear to the peak of the stress for S69: Be2VBr8

Its self-consistent runs, the preliminary ones and those for corrections included. Energies and band edges depend on the cutoff and k-points, and different programs and functionals share no zero
| Program | Functional | Cutoff (eV) | Cell | Å³/atom | k-points | Energy (eV) | Pressure (GPa) | Largest force (eV/Å) |
| --- | --- | --- | --- | --- | --- | --- | --- | --- |
| Our DFT code | r2scan+rvv10 (spin) | 500 | Be2V1Br8 | 29.475 | 12 | −25446.14528 | −0.139 | 0.0247 |
| Our DFT code | r2scan+rvv10 (spin) | 500 | Be2V1Br8 | 29.202 | 21 | −25446.14638 | −0.001 | 0.0005 |
| Our DFT code | r2scan+rvv10 (spin) | 500 | Be2V1Br8 | 29.202 | 60 | −25446.14638 | −0.001 | 0.0006 |
| Our DFT code | r2scan+rvv10 (spin) | 500 | Be2V1Br8 | 29.202 | 41 | −25446.14637 | −0.001 | 0.0005 |
| Our DFT code | r2scan+rvv10 (spin) | 500 | Be2V1Br8 | 29.202 | 36 | −25446.14555 | −0.004 | 0.0014 |
| Our DFT code | r2scan+rvv10 (spin) | 500 | Be2V1Br8 | 29.494 | 36 | −25446.14427 | −0.094 | 0.0012 |
| Our DFT code | r2scan+rvv10 (spin) | 500 | Be2V1Br8 | 29.494 | 36 | −25446.14184 | −0.147 | 0.0009 |
| Our DFT code | r2scan+rvv10 (spin) | 500 | Be2V1Br8 | 29.494 | 36 | −25446.14347 | −0.087 | 0.0009 |
| Our DFT code | r2scan+rvv10 (spin) | 500 | Be2V1Br8 | 29.195 | 36 | −25446.14563 | 0.001 | 0.0011 |
| Our DFT code | r2scan+rvv10 (spin) | 500 | Be2V1Br8 | 29.200 | 36 | −25446.14563 | −0.001 | 0.0015 |
| Our DFT code | r2scan+rvv10 (spin) | 500 | Be2V1Br8 | 29.192 | 36 | −25446.13388 | 0.021 | 0.0004 |
| Our DFT code | r2scan+rvv10 (spin) | 500 | Be2V1Br8 | 29.240 | 36 | −25446.13396 | 0.004 | 0.0006 |
| Our DFT code | r2scan+rvv10 (spin) | 500 | Be2V1Br8 | 29.253 | 36 | −25446.13396 | 0.001 | 0.0015 |
| Our DFT code | r2scan+rvv10 (spin) | 500 | Be2V1Br8 | 29.324 | 36 | −25446.09683 | 0.055 | 0.0002 |
| Our DFT code | r2scan+rvv10 (spin) | 500 | Be2V1Br8 | 29.510 | 36 | −25446.09739 | −0.004 | 0.0010 |
| Our DFT code | r2scan+rvv10 (spin) | 500 | Be2V1Br8 | 29.507 | 36 | −25446.09734 | −0.001 | 0.0012 |
| Our DFT code | r2scan+rvv10 (spin) | 500 | Be2V1Br8 | 29.763 | 36 | −25446.04202 | 0.058 | 0.0006 |
| Our DFT code | r2scan+rvv10 (spin) | 500 | Be2V1Br8 | 29.981 | 36 | −25446.04295 | 0.005 | 0.0019 |
| Our DFT code | r2scan+rvv10 (spin) | 500 | Be2V1Br8 | 30.009 | 36 | −25446.04291 | −0.000 | 0.0009 |
| Our DFT code | r2scan+rvv10 (spin) | 500 | Be2V1Br8 | 30.514 | 36 | −25445.98117 | 0.046 | 0.0010 |
| Our DFT code | r2scan+rvv10 (spin) | 500 | Be2V1Br8 | 30.710 | 36 | −25445.98182 | 0.007 | 0.0013 |
| Our DFT code | r2scan+rvv10 (spin) | 500 | Be2V1Br8 | 30.734 | 36 | −25445.98192 | 0.002 | 0.0013 |
| Our DFT code | r2scan+rvv10 (spin) | 500 | Be2V1Br8 | 31.464 | 36 | −25445.92404 | 0.021 | 0.0010 |
| Our DFT code | r2scan+rvv10 (spin) | 500 | Be2V1Br8 | 31.573 | 36 | −25445.92441 | −0.004 | 0.0014 |
| Our DFT code | r2scan+rvv10 (spin) | 500 | Be2V1Br8 | 31.152 | 36 | −25445.95234 | −0.003 | 0.0009 |
| Our DFT code | r2scan+rvv10 (spin) | 500 | Be2V1Br8 | 30.942 | 36 | −25445.96696 | −0.002 | 0.0004 |
